# Phonons of S315 in DFT: CsRbZn3AuH9

Calculated with VASP (r²SCAN+rVV10) and phonopy.

## The displacements

| Run | Atom | Displacement (Å) | Energy above the undisplaced cell (meV) | Restoring force over displacement (eV/Å²) | Electronic steps |
| --- | --- | --- | --- | --- | --- |
| 1 | H 1 | 0.0200 0.0000 0.0000 | 0.55 | 2.013 | 15 |
| 2 | H 1 | −0.0002 0.0200 −0.0000 | 0.71 | 3.449 | 40 |
| 3 | H 1 | 0.0088 0.0096 0.0152 | 1.11 | 5.121 | 31 |
| 4 | H 5 | 0.0200 0.0000 0.0000 | 0.32 | 1.411 | 18 |
| 5 | H 5 | −0.0002 0.0200 −0.0000 | 2.24 | 10.663 | 18 |
| 6 | H 5 | 0.0088 0.0096 0.0152 | 0.69 | 3.380 | 18 |
| 7 | H 9 | 0.0200 0.0000 0.0000 | 1.01 | 5.033 | 14 |
| 8 | H 9 | −0.0002 0.0200 −0.0000 | 0.53 | 2.819 | 14 |
| 9 | H 9 | 0.0088 0.0096 0.0152 | 0.37 | 1.189 | 20 |
| 10 | H 13 | 0.0200 0.0000 0.0000 | 0.24 | 1.203 | 40 |
| 11 | H 13 | −0.0002 0.0200 −0.0000 | 1.15 | 5.966 | 26 |
| 12 | H 13 | 0.0088 0.0096 0.0152 | 0.82 | 4.814 | 20 |
| 13 | H 17 | 0.0200 0.0000 0.0000 | 1.34 | 6.671 | 17 |
| 14 | H 17 | −0.0002 0.0200 −0.0000 | 0.63 | 3.657 | 15 |
| 15 | H 17 | 0.0088 0.0096 0.0152 | 0.28 | 1.595 | 19 |
| 16 | H 21 | 0.0200 0.0000 0.0000 | 0.32 | 1.499 | 28 |
| 17 | H 21 | −0.0002 0.0200 −0.0000 | 2.10 | 10.229 | 13 |
| 18 | H 21 | 0.0088 0.0096 0.0152 | 0.46 | 2.280 | 17 |
| 19 | H 25 | 0.0200 0.0000 0.0000 | 0.29 | 1.408 | 20 |
| 20 | H 25 | −0.0002 0.0200 −0.0000 | 1.97 | 9.419 | 19 |
| 21 | H 25 | 0.0088 0.0096 0.0152 | 0.60 | 2.863 | 21 |
| 22 | H 29 | 0.0200 0.0000 0.0000 | 1.34 | 6.681 | 17 |
| 23 | H 29 | −0.0002 0.0200 −0.0000 | 0.65 | 3.615 | 25 |
| 24 | H 29 | 0.0088 0.0096 0.0152 | 1.28 | 6.643 | 19 |
| 25 | H 33 | 0.0200 0.0000 0.0000 | 0.26 | 1.391 | 19 |
| 26 | H 33 | −0.0002 0.0200 −0.0000 | 0.68 | 3.769 | 16 |
| 27 | H 33 | 0.0088 0.0096 0.0152 | 1.16 | 6.250 | 13 |
| 28 | Zn 37 | 0.0200 0.0000 0.0000 | 1.26 | 6.775 | 22 |
| 29 | Zn 37 | −0.0002 0.0200 −0.0000 | 3.06 | 15.381 | 17 |
| 30 | Zn 37 | 0.0088 0.0096 0.0152 | 1.68 | 8.275 | 21 |
| 31 | Zn 41 | 0.0200 0.0000 0.0000 | 1.19 | 6.746 | 15 |
| 32 | Zn 41 | −0.0002 0.0200 −0.0000 | 3.03 | 14.649 | 20 |
| 33 | Zn 41 | 0.0088 0.0096 0.0152 | 1.48 | 7.205 | 23 |
| 34 | Zn 45 | 0.0200 0.0000 0.0000 | 1.08 | 6.264 | 27 |
| 35 | Zn 45 | −0.0002 0.0200 −0.0000 | 2.69 | 12.982 | 16 |
| 36 | Zn 45 | 0.0088 0.0096 0.0152 | 1.44 | 6.951 | 17 |
| 37 | Rb 49 | 0.0200 0.0000 0.0000 | 0.36 | 1.617 | 20 |
| 38 | Rb 49 | −0.0002 0.0200 −0.0000 | 0.29 | 1.733 | 17 |
| 39 | Rb 49 | 0.0088 0.0096 0.0152 | 0.32 | 1.788 | 13 |
| 40 | Cs 53 | 0.0200 0.0000 0.0000 | 0.40 | 1.747 | 19 |
| 41 | Cs 53 | −0.0002 0.0200 −0.0000 | 0.42 | 2.282 | 19 |
| 42 | Cs 53 | 0.0088 0.0096 0.0152 | 0.35 | 1.829 | 17 |
| 43 | Au 57 | 0.0200 0.0000 0.0000 | 1.19 | 5.906 | 20 |
| 44 | Au 57 | −0.0002 0.0200 −0.0000 | 1.39 | 7.353 | 18 |
| 45 | Au 57 | 0.0088 0.0096 0.0152 | 1.80 | 9.175 | 13 |
| 46 | H 1 | −0.0200 −0.0000 −0.0000 | 0.26 | 2.174 | 23 |
| 47 | H 1 | 0.0002 −0.0200 0.0000 | 0.67 | 3.358 | 43 |
| 48 | H 1 | −0.0088 −0.0096 −0.0152 | 0.89 | 5.033 | 18 |
| 49 | H 5 | −0.0200 −0.0000 −0.0000 | 0.24 | 1.413 | 19 |
| 50 | H 5 | 0.0002 −0.0200 0.0000 | 2.24 | 11.670 | 14 |
| 51 | H 5 | −0.0088 −0.0096 −0.0152 | 0.65 | 3.322 | 17 |
| 52 | H 9 | −0.0200 −0.0000 −0.0000 | 1.06 | 5.398 | 16 |
| 53 | H 9 | 0.0002 −0.0200 0.0000 | 0.54 | 2.836 | 16 |
| 54 | H 9 | −0.0088 −0.0096 −0.0152 | 0.13 | 1.152 | 18 |
| 55 | H 13 | −0.0200 −0.0000 −0.0000 | 0.25 | 1.209 | 42 |
| 56 | H 13 | 0.0002 −0.0200 0.0000 | 1.21 | 5.839 | 21 |
| 57 | H 13 | −0.0088 −0.0096 −0.0152 | 1.04 | 4.527 | 16 |
| 58 | H 17 | −0.0200 −0.0000 −0.0000 | 1.32 | 6.665 | 20 |
| 59 | H 17 | 0.0002 −0.0200 0.0000 | 0.82 | 3.692 | 17 |
| 60 | H 17 | −0.0088 −0.0096 −0.0152 | 0.34 | 1.688 | 14 |
| 61 | H 21 | −0.0200 −0.0000 −0.0000 | 0.18 | 1.489 | 30 |
| 62 | H 21 | 0.0002 −0.0200 0.0000 | 2.14 | 11.171 | 14 |
| 63 | H 21 | −0.0088 −0.0096 −0.0152 | 0.44 | 2.207 | 26 |
| 64 | H 25 | −0.0200 −0.0000 −0.0000 | 0.25 | 1.448 | 19 |
| 65 | H 25 | 0.0002 −0.0200 0.0000 | 1.97 | 10.295 | 20 |
| 66 | H 25 | −0.0088 −0.0096 −0.0152 | 0.48 | 2.790 | 15 |
| 67 | H 29 | −0.0200 −0.0000 −0.0000 | 1.33 | 6.703 | 13 |
| 68 | H 29 | 0.0002 −0.0200 0.0000 | 0.80 | 3.649 | 28 |
| 69 | H 29 | −0.0088 −0.0096 −0.0152 | 1.30 | 6.284 | 20 |
| 70 | H 33 | −0.0200 −0.0000 −0.0000 | 0.31 | 1.416 | 15 |
| 71 | H 33 | 0.0002 −0.0200 0.0000 | 0.83 | 3.783 | 13 |
| 72 | H 33 | −0.0088 −0.0096 −0.0152 | 1.24 | 5.852 | 15 |
| 73 | Zn 37 | −0.0200 −0.0000 −0.0000 | 1.47 | 6.827 | 21 |
| 74 | Zn 37 | 0.0002 −0.0200 0.0000 | 2.83 | 14.125 | 23 |
| 75 | Zn 37 | −0.0088 −0.0096 −0.0152 | 1.69 | 8.637 | 18 |
| 76 | Zn 41 | −0.0200 −0.0000 −0.0000 | 1.46 | 6.564 | 26 |
| 77 | Zn 41 | 0.0002 −0.0200 0.0000 | 2.70 | 13.846 | 20 |
| 78 | Zn 41 | −0.0088 −0.0096 −0.0152 | 1.47 | 7.457 | 19 |
| 79 | Zn 45 | −0.0200 −0.0000 −0.0000 | 1.29 | 5.738 | 20 |
| 80 | Zn 45 | 0.0002 −0.0200 0.0000 | 2.35 | 12.341 | 20 |
| 81 | Zn 45 | −0.0088 −0.0096 −0.0152 | 1.43 | 7.411 | 21 |
| 82 | Rb 49 | −0.0200 −0.0000 −0.0000 | 0.30 | 1.612 | 15 |
| 83 | Rb 49 | 0.0002 −0.0200 0.0000 | 0.37 | 1.666 | 16 |
| 84 | Rb 49 | −0.0088 −0.0096 −0.0152 | 0.37 | 1.790 | 18 |
| 85 | Cs 53 | −0.0200 −0.0000 −0.0000 | 0.27 | 1.729 | 14 |
| 86 | Cs 53 | 0.0002 −0.0200 0.0000 | 0.47 | 2.265 | 14 |
| 87 | Cs 53 | −0.0088 −0.0096 −0.0152 | 0.36 | 1.792 | 21 |
| 88 | Au 57 | −0.0200 −0.0000 −0.0000 | 1.18 | 5.929 | 15 |
| 89 | Au 57 | 0.0002 −0.0200 0.0000 | 1.59 | 7.518 | 22 |
| 90 | Au 57 | −0.0088 −0.0096 −0.0152 | 1.89 | 9.405 | 17 |

## The run that the report quotes

```
DAV:  11    -0.599246903676E+03    0.74568E-04   -0.13383E-04  6656   0.210E-01    0.679E-01
DAV:  12    -0.599246832559E+03    0.71117E-04   -0.15848E-04  6688   0.228E-01    0.419E-01
DAV:  13    -0.599246826136E+03    0.64229E-05   -0.67390E-05  6280   0.735E-02    0.366E-01
DAV:  14    -0.599246819977E+03    0.61587E-05   -0.15103E-05  4336   0.349E-02    0.281E-01
DAV:  15    -0.599246808637E+03    0.11340E-04   -0.63450E-06  3064   0.489E-02    0.157E-01
DAV:  16    -0.599246797191E+03    0.11446E-04   -0.79787E-06  3440   0.432E-02    0.643E-02
DAV:  17    -0.599246797116E+03    0.75059E-07   -0.77585E-06  3640   0.160E-02
   1 F= -.59924680E+03 E0= -.59924680E+03  d E =-.190973E-41
```

```
  FREE ENERGIE OF THE ION-ELECTRON SYSTEM (eV)
  ---------------------------------------------------
  free  energy   TOTEN  =      -599.24679712 eV

  energy  without entropy=     -599.24679712  energy(sigma->0) =     -599.24679712
 POSITION                                       TOTAL-FORCE (eV/Angst)
 -----------------------------------------------------------------------------------
      1.14191      1.50636      0.73753        -0.005957     -0.000399     -0.001752
      6.22427      1.50736      0.74212        -0.005908     -0.000661     -0.001275
      1.09754      6.98955      0.72971        -0.005722     -0.000170     -0.000024
      6.17990      6.99055      0.73431        -0.006099     -0.000301     -0.000717
      3.85056     13.80299      6.38853         0.000607      0.200766     -0.010199
      8.93292     13.80400      6.39312        -0.001441     -0.000412      0.002033
      3.89492      8.31981      6.39634        -0.001414     -0.003264      0.001324
      8.97728      8.32081      6.40094        -0.001460     -0.001813      0.001307
      3.30169     11.62953      2.17145        -0.001814     -0.001226     -0.004360
      8.38405     11.63053      2.17604        -0.001291     -0.001474     -0.005073
      3.34606      6.14634      2.17926        -0.001665     -0.001578     -0.004120
      8.42842      6.14735      2.18386        -0.001438      0.000439     -0.003341
     11.47548     10.92667      3.63202         0.000009      0.000690      0.003039
      6.39312     10.92567      3.62743         0.000706      0.000683      0.002921
     11.51985      5.44348      3.63984         0.000301     -0.000863      0.004001
      6.43749      5.44248      3.63525         0.000112     -0.000819      0.003898
     10.18983     11.39594      5.73926        -0.002282      0.001270      0.000870
      5.10747     11.39494      5.73467        -0.026903      0.032616      0.016252
     10.23420      5.91276      5.74708        -0.000600     -0.000129      0.001461
      5.15184      5.91175      5.74248        -0.001103     -0.000945      0.001492
     11.47237     13.68397      4.62329        -0.001958      0.002507      0.000370
      6.39001     13.68297      4.61870        -0.000719      0.002353      0.000450
     11.51673      8.20078      4.63111        -0.001192     -0.000097      0.001270
      6.43437      8.19978      4.62651        -0.001332     -0.000129      0.001169
      4.08874      3.13519      1.06043        -0.001431     -0.000206      0.000781
      9.17110      3.13619      1.06503        -0.001413     -0.000754      0.000453
      4.04437      8.61838      1.05262        -0.001485      0.000098      0.000266
      9.12673      8.61938      1.05721        -0.001197      0.001790      0.000591
     12.73057     11.40176      5.73139         0.025454      0.031974      0.016599
      7.64821     11.40076      5.72679         0.000754      0.001090     -0.000066
     12.77493      5.91858      5.73920        -0.000424     -0.000994      0.000701
      7.69257      5.91757      5.73461        -0.001123     -0.000310      0.000533
     13.94669     11.44178      7.95630         0.002234      0.034718     -0.036783
      8.86433     11.44078      7.95171        -0.000033      0.000381      0.000744
     13.99105      5.95859      7.96411        -0.000076     -0.000783     -0.000383
      8.90869      5.95759      7.95952        -0.000106     -0.000184      0.000305
      3.83180     12.25260      6.47693         0.002333     -0.305561      0.016439
      8.91432     12.23360      6.48155         0.004710      0.001407     -0.004928
      3.87633      6.74941      6.48477         0.004675      0.004409     -0.002607
      8.95869      6.75042      6.48937         0.004758      0.003186     -0.002771
     11.45334     12.13318      4.89692         0.014293     -0.006928      0.005063
      6.37098     12.13218      4.89233        -0.002605     -0.007128      0.005257
     11.49770      6.65000      4.90474         0.005276      0.000002     -0.002117
      6.41534      6.64900      4.90015         0.006757      0.000155     -0.001997
      4.30261      1.55410      1.10370         0.005525     -0.005085      0.000819
      9.38497      1.55510      1.10830         0.005455     -0.004374      0.001377
      4.25824      7.03728      1.09589         0.005438     -0.005223     -0.000291
      9.34060      7.03829      1.10048         0.003352     -0.012146     -0.009539
      3.94206      3.87990      3.76841        -0.001402      0.004331     -0.003902
      9.02442      3.88090      3.77300        -0.001518      0.000884      0.000871
      3.89769      9.36309      3.76060        -0.001502      0.003779      0.003921
      8.98005      9.36409      3.76519        -0.001531      0.001785      0.001745
     11.48309     14.84298      7.78205        -0.008226      0.005177      0.003240
      6.40073     14.84198      7.77746         0.001592      0.004755      0.003009
     11.52745      9.35979      7.78986        -0.000449      0.005355     -0.000946
      6.44509      9.35879      7.78527        -0.005354      0.004893     -0.000690
      1.44894     11.83064      2.17832         0.000706      0.002274     -0.001895
      6.53130     11.83164      2.18291         0.001823      0.002820     -0.001642
      1.49331      6.34745      2.18613         0.001838      0.004010     -0.001636
      6.57567      6.34845      2.19072         0.001460      0.003360     -0.001518
 -----------------------------------------------------------------------------------
    total drift:                                0.005743     -0.005821     -0.000916
```

## Frequencies at the wave vectors that the supercell holds, in THz

These are from before the later check of the soft modes' tests.

(0.000, 0.500, 0.500): 0.69 0.94 1.29 1.50 1.56 1.63 1.74 1.90 2.04 2.23 2.48 2.83 3.21 3.44 3.70 3.81 3.95 4.16 8.35 10.16 14.24 15.51 15.77 16.29 17.16 18.11 18.60 18.78 19.97 20.80 21.33 29.80 30.36 30.66 31.59 34.74 40.50 43.74 45.39 46.90 49.88 50.13 52.16 53.11 57.82

(0.500, 0.000, 0.500): 0.99 1.21 1.27 1.38 1.56 1.61 1.90 2.15 2.23 2.25 2.52 2.77 2.97 3.31 3.46 3.85 3.89 4.26 9.91 13.36 14.35 14.89 15.36 16.57 17.37 17.85 19.02 19.90 20.21 21.12 22.18 30.16 30.32 30.86 31.42 34.56 41.78 44.23 45.61 48.21 48.83 49.43 52.01 52.32 57.76

(0.500, 0.500, 0.000): 1.19 1.27 1.46 1.51 1.63 1.72 1.88 1.97 2.14 2.44 2.72 2.88 2.97 3.24 3.38 3.77 3.91 4.20 10.49 13.10 13.79 15.04 15.50 16.96 17.40 17.92 18.90 19.28 19.98 20.90 22.16 30.32 30.55 31.11 31.46 34.58 41.98 44.28 45.67 48.06 48.88 49.77 52.23 52.70 57.77

Further known sources of error: the form of the fit or interpolation; the phonons' missing dipole–dipole term; a numerical error that none of the above covers.
